# The removal of one atom for Ti2XeO4: TiXeO3

Its self-consistent runs, the preliminary ones and those for corrections included. Energies and band edges depend on the program, functional, cutoff and k-points. VASP's pressures are less well converged than its energies
| Program | Functional | Cutoff (eV) | Cell | Å³/atom | k-points | Energy (eV) | Pressure (GPa) | Largest force (eV/Å) |
| --- | --- | --- | --- | --- | --- | --- | --- | --- |
| VASP | r2scan+rvv10 | 600 | Ti4Xe2O7 | 21.800 | 7 | −180.34687 | 0.280 | 0.3212 |
| VASP | r2scan+rvv10 (spin) | 600 | Ti4Xe2O7 | 21.800 | 7 | −180.34687 | 0.278 | 0.3212 |
| VASP | r2scan+rvv10 (spin) | 600 | Ti4Xe2O7 | 21.800 | 7 | −180.34687 | 0.274 | 0.3212 |
| VASP | r2scan+rvv10 | 600 | Ti4Xe2O7 | 21.738 | 7 | −180.37051 | 0.008 | 0.0220 |
| VASP | r2scan+rvv10 | 600 | Ti4Xe2O7 | 21.838 | 7 | −180.34026 | 0.296 | 0.3472 |
| VASP | r2scan+rvv10 (spin) | 600 | Ti4Xe2O7 | 21.838 | 7 | −180.34026 | 0.295 | 0.3472 |
| VASP | r2scan+rvv10 (spin) | 600 | Ti4Xe2O7 | 21.838 | 7 | −180.34026 | 0.294 | 0.3471 |
| VASP | r2scan+rvv10 | 600 | Ti4Xe2O7 | 21.779 | 7 | −180.36797 | 0.004 | 0.0272 |
| VASP | r2scan+rvv10 | 600 | Ti4Xe2O7 | 21.729 | 7 | −180.37039 | −0.007 | 0.0149 |
| VASP | r2scan+rvv10 (spin) | 600 | Ti4Xe2O7 | 23.980 | 7 | −180.29882 | −0.037 | 0.0390 |
| VASP | r2scan+rvv10 (spin) | 600 | Ti4Xe2O7 | 21.799 | 7 | −180.37087 | −0.034 | 0.0177 |
| VASP | r2scan+rvv10 (spin) | 600 | Ti4Xe2O7 | 21.751 | 7 | −180.37094 | −0.017 | 0.0116 |
| VASP | r2scan+rvv10 | 600 | Ti4Xe2O7 | 21.715 | 7 | −180.37057 | −0.002 | 0.0121 |
| VASP | r2scan+rvv10 | 600 | Ti4Xe2O7 | 21.715 | 21 | −180.37579 | 0.074 | 0.0158 |
| VASP | r2scan+rvv10 | 600 | Ti4Xe2O8 | 20.295 | 7 | −192.04553 | 0.007 | 0.0018 |
| VASP | r2scan+rvv10 | 600 | Ti4Xe2O8 | 20.295 | 21 | −192.04576 | 0.091 | 0.0023 |
